# Thermal expansion and heat capacity: MnAsTe4F, polymorph S4

The nominal charges in MnAsTe4F are Mn +4, As +5, Te -2 and F -1.

The phonons here are calculated in the learned interatomic potential that was used for the structure search.

## Polymorph S4

The structure (P1, 14 atoms) was taken from DFT and relaxed again in the learned potential, since phonons need a structure at rest in the forces that are used. Its volume went from 26.518 to 25.987 Å³ per atom, a change of −2.0%, and the furthest that an atom moved within the cell was 0.078 Å. The conventional cell is then a = 4.128, b = 9.168 and c = 9.621 Å, with α = 88.0°, β = 89.3° and γ = 89.4°.

The force constants come from moving each of the 14 atoms of the primitive cell by ±0.02 Å along three axes, in a supercell of 210 atoms whose shortest repeat is 18.5 Å. On a mesh of 18×8×8 wave vectors, which avoids Γ, the frequencies reach 11.91 THz and average 3.90 THz. As interpolated, the lowest is imaginary, at 0.67i THz, and the 0.44% of the modes that are imaginary or under 0.1 THz are left out of every sum.

The softest interpolated modes were calculated again in supercells that hold their wave vectors, which are given in the conventional cell's reciprocal axes.

| q | Atoms in the supercell | Lowest mode as interpolated (THz) | Calculated directly (THz) |
| --- | --- | --- | --- |
| (−1/4, 1/12, 1/12) | 168 | 0.67i | 0.46i |
| (1/4, −1/8, −1/8) | 112 | 0.65i | 0.39i |

The harmonic modes give the following.

| T (K) | Heat capacity at a fixed cell (J/(K mol of atoms)) | Vibrational entropy (J/(K mol of atoms)) |
| --- | --- | --- |
| 50 | 11.22 | 7.48 |
| 100 | 18.45 | 17.88 |
| 150 | 21.32 | 25.98 |
| 200 | 22.66 | 32.32 |
| 250 | 23.37 | 37.46 |
| 300 | 23.79 | 41.76 |
| 350 | 24.05 | 45.45 |
| 400 | 24.23 | 48.67 |
| 450 | 24.35 | 51.53 |
| 500 | 24.44 | 54.10 |
| 600 | 24.56 | 58.57 |
| 700 | 24.63 | 62.36 |
| 800 | 24.68 | 65.65 |
| 900 | 24.71 | 68.56 |
| 1000 | 24.73 | 71.17 |

As a test, six supercells were drawn from the harmonic phonons' own distribution of displacements, with zero-point motion. This is the rms force that the harmonic constants miss in them, as a share of the whole, at the first of 100, 300 and 600 K where it passes 40%. A large share need not shift an element's mean frequency much.

| T (K) | All atoms of S4 | F | Mn | As | Te |
| --- | --- | --- | --- | --- | --- |
| 300 | 58% | 40% | 40% | 70% | 60% |

Polymorph S4's thermal expansion couldn't be calculated. It has atoms that moved by 0.15 Å under one sign of the xx strain and 0.03 Å under the other, and so fell into another minimum, which spoils the derivatives with strain. With the force constants interpolated between the supercell's own wave vectors, S4 has imaginary modes down to 0.67i THz, which are left out of any sum that meets them. At q = (−1/4, 1/12, 1/12) in the conventional cell's reciprocal axes, interpolation gives 0.67i THz, and a supercell that holds that wave vector gives 0.46i THz. So the structure may distort when cold, and values that hang on the lowest modes are unsure. The potential has no spins, so magnetic order, its heat capacity and its coupling to the lattice are left out. In S4 58% of the rms force at 300 K isn't harmonic, so its values at that temperature and above are rough. No separate long-range electric term is added to the phonons, so the splitting of longitudinal from transverse optical modes is missing at Γ and rough near it. Values above room temperature assume that the phase survives.
